# A swap for F1-1: La2GaCu10Si5Sb6

Its self-consistent runs, the preliminary ones and those for corrections included. Energies and band edges depend on the cutoff and k-points, and different programs and functionals share no zero
| Program | Functional | Cutoff (eV) | Cell | Å³/atom | k-points | Energy (eV) | Pressure (GPa) | Largest force (eV/Å) |
| --- | --- | --- | --- | --- | --- | --- | --- | --- |
| Our DFT code | r2scan+rvv10 | 500 | La2Cu10Ga1Si5Sb6 | 18.191 | 9 | −124796.73495 | −0.260 | 0.0703 |
| Our DFT code | r2scan+rvv10 | 500 | La2Cu10Ga1Si5Sb6 | 18.125 | 33 | −124796.85228 | −0.003 | 0.0042 |
| Our DFT code | r2scan+rvv10 | 500 | La2Cu10Ga1Si5Sb6 | 18.125 | 67 | −124796.86038 | −0.000 | 0.0315 |
| Our DFT code | r2scan+rvv10 | 500 | La6Cu30Sb18Ga3Si15 | 18.125 | 10 | −374390.22885 | 0.030 | 0.0068 |
| Our DFT code | r2scan+rvv10 (spin) | 500 | La6Cu30Sb18Ga3Si15 | 18.125 | 10 | −374390.22885 | 0.030 | 0.0068 |
| Our DFT code | r2scan+rvv10 | 500 | La6Cu30Si15Ga3Sb18 | 18.125 | 7 | −374390.32319 | 0.156 | 0.0055 |
| Our DFT code | r2scan+rvv10 (spin) | 500 | La6Cu30Si15Ga3Sb18 | 18.125 | 7 | −374390.32319 | 0.156 | 0.0055 |
| Our DFT code | r2scan+rvv10 | 500 | La6Cu30Si15Ga3Sb18 | 18.125 | 10 | −374390.28687 | 0.221 | 0.0055 |
| Our DFT code | r2scan+rvv10 (spin) | 500 | La6Cu30Si15Ga3Sb18 | 18.125 | 10 | −374390.28687 | 0.221 | 0.0055 |
| Our DFT code | r2scan+rvv10 | 500 | La2Cu10Ga1Si5Sb6 | 18.125 | 182 | −124796.86040 | 0.012 | 0.0269 |
| Our DFT code | r2scan+rvv10 | 500 | La2Cu10Ga1Si5Sb6 | 18.125 | 39 | −124796.86767 |  |  |
| Our DFT code | r2scan+rvv10 | 500 | La2Cu10Ga1Si5Sb6 | 18.125 | 17 | −124796.86677 | 0.017 | 0.0609 |
| Our DFT code | r2scan+rvv10 | 500 | La6Cu30Si15Ga3Sb18 | 18.125 | 39 | −374390.29804 | 0.157 | 0.0469 |
| Our DFT code | r2scan+rvv10 | 500 | La6Cu30Si15Ga3Sb18 | 18.125 | 62 | −374390.26358 | 0.217 | 0.0429 |
| Our DFT code | r2scan+rvv10 | 500 | La6Cu30Sb18Ga3Si15 | 18.125 | 62 | −374390.20844 | 0.025 | 0.0519 |
| Our DFT code | r2scan+rvv10 | 500 | La6Cu30Ga3Si15Sb18 | 18.125 | 7 | −374390.60286 | 0.033 | 0.0200 |
| Our DFT code | r2scan+rvv10 | 500 | La6Cu30Sb18Ga3Si15 | 18.125 | 7 | −374389.53235 | −0.010 | 0.0188 |
| Our DFT code | r2scan+rvv10 (spin) | 500 | La6Cu30Sb18Ga3Si15 | 18.125 | 7 | −374389.53235 | −0.010 | 0.0188 |
| Our DFT code | r2scan+rvv10 | 500 | La6Cu30Sb18Ga3Si15 | 18.125 | 39 | −374389.51485 | −0.009 | 0.0546 |
| Our DFT code | r2scan+rvv10 | 500 | La6Cu30Ga3Si15Sb18 | 18.125 | 7 | −374390.60308 | 0.029 | 0.0159 |
